# Searches of neighbouring compositions: KRbTlP3O9

DFT here is VASP in r²SCAN+rVV10. “The potential” is a learned interatomic potential.

KPO3, as DFT relaxed it:
P21/c; a 6.146, b 4.108, c 12.423, α 90.0, β 112.1, γ 90.0
K 4e 0.687 0.148 0.908
P 4e 0.147 0.489 0.824
O 4e 0.363 0.652 0.825
O 4e 0.145 0.324 0.930
O 4e 0.929 0.760 0.285
K has 7 O at 2.71–3.01 Å; P has 4 O at 1.48–1.62 Å.

The relaxation of KPO3 on the coarser k-mesh, printed by the script:
step   energy/eV  volume/Å³  force/(eV/Å)  pressure/GPa  cycles
   1  -186.96812    302.163        0.0698        -1.087       9
   2   -187.0006    296.159        0.0704        -0.495      10
   3   -187.0215    290.396        0.0274         0.082      13
   4  -187.02268    290.626        0.0187         0.009      11

VASP's OSZICAR for KPO3, on the final 6×4×2 k-mesh:
       N       E                     dE             d eps       ncg     rms          rms(c)
DAV:   1    -0.187059212539E+03   -0.18706E+03   -0.34171E+00  5854   0.143E+01    0.215E+00
DAV:   2    -0.187023146857E+03    0.36066E-01   -0.34263E-01  7440   0.441E+00    0.202E+00
DAV:   3    -0.187022904583E+03    0.24227E-03   -0.46051E-02  7550   0.118E+00    0.166E+00
DAV:   4    -0.187023175376E+03   -0.27079E-03   -0.80374E-03  7024   0.702E-01    0.382E-01
DAV:   5    -0.187022731887E+03    0.44349E-03   -0.45716E-03  6822   0.417E-01    0.227E-01
DAV:   6    -0.187022757970E+03   -0.26083E-04   -0.11613E-03  6968   0.188E-01    0.130E-01
DAV:   7    -0.187022704174E+03    0.53796E-04   -0.10337E-04  6928   0.969E-02    0.574E-02
DAV:   8    -0.187022695139E+03    0.90349E-05   -0.64992E-05  6896   0.484E-02    0.252E-02
DAV:   9    -0.187022695161E+03   -0.21912E-07   -0.29888E-06  3576   0.185E-02
   1 F= -.18702270E+03 E0= -.18702270E+03  d E =-.124010E-31

P2O5, as DFT relaxed it:
Pnma; a 9.091, b 4.894, c 7.096, α 90.0, β 90.0, γ 90.0
P 4c 0.238 0.250 0.703
P 4c 0.406 0.250 0.342
O 4c 0.274 0.250 0.485
O 4c 0.357 0.250 0.837
O 4c 0.556 0.250 0.414
O 8d 0.130 0.998 0.709
P has 4 O at 1.44–1.58 Å.

The relaxation of P2O5 on the coarser k-mesh, printed by the script:
step   energy/eV  volume/Å³  force/(eV/Å)  pressure/GPa  cycles
   1  -246.58121    329.262        0.1138        -1.721       9
   2  -246.62926    322.711        0.1286        -0.708      10
   3  -246.64546    317.392        0.0292         0.133      10
   4   -246.6491    316.533        0.0266         0.108      10
   5  -246.65123    315.737        0.0139        -0.026       9

VASP's OSZICAR for P2O5, on the final 5×4×3 k-mesh:
       N       E                     dE             d eps       ncg     rms          rms(c)
DAV:   1    -0.246736539168E+03   -0.24674E+03   -0.52561E+00  5688   0.165E+01    0.332E+00
DAV:   2    -0.246657585114E+03    0.78954E-01   -0.33952E-01  6280   0.329E+00    0.230E+00
DAV:   3    -0.246655935662E+03    0.16495E-02   -0.12128E-01  6568   0.144E+00    0.970E-01
DAV:   4    -0.246656179119E+03   -0.24346E-03   -0.22806E-02  6336   0.110E+00    0.271E-01
DAV:   5    -0.246655190423E+03    0.98870E-03   -0.30387E-03  6480   0.402E-01    0.793E-02
DAV:   6    -0.246655207753E+03   -0.17330E-04   -0.53298E-04  6568   0.132E-01    0.600E-02
DAV:   7    -0.246655235841E+03   -0.28088E-04   -0.12692E-05  4000   0.326E-02    0.158E-02
DAV:   8    -0.246655233348E+03    0.24932E-05   -0.36786E-06  3072   0.156E-02
   1 F= -.24665523E+03 E0= -.24665523E+03  d E =-.162037E-26

Tl3PO4, as DFT relaxed it:
P63; a 8.233, b 8.233, c 5.087, α 90.0, β 90.0, γ 120.0
Tl 6c 0.743 0.091 0.002
P 2b 0.333 0.667 0.985
O 6c 0.606 0.133 0.581
O 2b 0.333 0.667 0.678
Tl has 3 O at 2.53–2.55 Å; P has 4 O at 1.54–1.57 Å.

The relaxation of Tl3PO4 on the coarser k-mesh, printed by the script:
step   energy/eV  volume/Å³  force/(eV/Å)  pressure/GPa  cycles
   1  -406.55236    327.046        0.1058        -1.277       9
   2  -406.59721    320.542        0.1059        -1.013      11
   3  -406.66616    306.563        0.0723        -0.489      12
   4  -406.67484    294.698          0.05         0.308      12
   5  -406.67791    298.078        0.0859        -0.102      11
   6   -406.6779    299.841        0.0263        -0.021      11
   7  -406.67853    298.639        0.0016        -0.004      10

VASP's OSZICAR for Tl3PO4, on the final 5×3×3 k-mesh:
       N       E                     dE             d eps       ncg     rms          rms(c)
DAV:   1    -0.406695646558E+03   -0.40670E+03   -0.33912E+00  2384   0.188E+01    0.174E+00
DAV:   2    -0.406682779785E+03    0.12867E-01   -0.36176E-01  2720   0.532E+00    0.136E+00
DAV:   3    -0.406680436405E+03    0.23434E-02   -0.71146E-02  3056   0.207E+00    0.744E-01
DAV:   4    -0.406680367858E+03    0.68547E-04   -0.83179E-03  3160   0.656E-01    0.385E-01
DAV:   5    -0.406680329500E+03    0.38358E-04   -0.10310E-03  2544   0.211E-01    0.741E-02
DAV:   6    -0.406680270501E+03    0.58999E-04   -0.41163E-04  2936   0.164E-01    0.369E-02
DAV:   7    -0.406680266782E+03    0.37188E-05   -0.15955E-05  1880   0.323E-02
   1 F= -.40668027E+03 E0= -.40668027E+03  d E =-.376129E-16

RbP3O8, as DFT relaxed it:
P-3; a 4.514, b 4.514, c 8.611, α 90.0, β 90.0, γ 120.0
Rb 1a 0.000 0.000 0.000
P 2d 0.667 0.333 0.319
P 1b 0.000 0.000 0.500
O 2d 0.667 0.333 0.148
O 6g 0.720 0.042 0.385
Rb has 6 O at 2.90 Å; P has 4 or 6 O at 1.48–1.69 Å.

The relaxation of RbP3O8 on the coarser k-mesh, printed by the script:
step   energy/eV  volume/Å³  force/(eV/Å)  pressure/GPa  cycles
   1  -116.16547    155.384          0.08        -1.611      12
   2  -116.17743    152.294        0.0757        -0.668      14
   3  -116.18124     151.96        0.0187        -0.129      13

VASP's OSZICAR for RbP3O8, on the final 6×6×3 k-mesh:
       N       E                     dE             d eps       ncg     rms          rms(c)
DAV:   1    -0.116223211925E+03   -0.11622E+03   -0.23850E+00  3424   0.173E+01    0.441E+00
DAV:   2    -0.116209096116E+03    0.14116E-01   -0.50306E-01  3936   0.821E+00    0.188E+00
DAV:   3    -0.116194184278E+03    0.14912E-01   -0.59908E-02  4512   0.216E+00    0.293E+00
DAV:   4    -0.116185057208E+03    0.91271E-02   -0.21438E-02  4000   0.165E+00    0.214E+00
DAV:   5    -0.116182654992E+03    0.24022E-02   -0.95419E-03  3560   0.125E+00    0.141E+00
DAV:   6    -0.116181312786E+03    0.13422E-02   -0.28032E-03  3440   0.415E-01    0.262E-01
DAV:   7    -0.116181380617E+03   -0.67831E-04   -0.72864E-04  3984   0.182E-01    0.208E-01
DAV:   8    -0.116181385180E+03   -0.45635E-05   -0.11076E-04  4096   0.855E-02    0.353E-02
DAV:   9    -0.116181389488E+03   -0.43073E-05   -0.12673E-05  2992   0.277E-02    0.209E-02
DAV:  10    -0.116181387965E+03    0.15229E-05   -0.44713E-06  2408   0.312E-02
   1 F= -.11618139E+03 E0= -.11618139E+03  d E =-.159247E-18

Rb5P3O10, as DFT relaxed it:
C2/c; a 10.931, b 6.189, c 19.586, α 90.0, β 96.7, γ 90.0
Rb 8f 0.898 0.762 0.424
Rb 8f 0.801 0.180 0.682
Rb 4c 0.750 0.250 0.500
P 8f 0.944 0.272 0.107
P 4e 0.000 0.398 0.250
O 8f 0.612 0.006 0.905
O 8f 0.553 0.272 0.808
O 8f 0.898 0.525 0.276
O 8f 0.575 0.248 0.591
O 8f 0.638 0.409 0.924
Rb has 6 or 8 O at 2.72–3.42 Å; P has 4 O at 1.50–1.68 Å.

The relaxation of Rb5P3O10 on the coarser k-mesh, printed by the script:
step   energy/eV  volume/Å³  force/(eV/Å)  pressure/GPa  cycles
   1  -416.02057     673.48        0.1066        -0.968      15
   2  -416.05904      660.1        0.1047        -0.262      14
   3  -416.07666    657.567        0.0745        -0.029       5
   4  -416.07881    657.827        0.0483         0.053      19
   5   -416.0806    658.072        0.0153        -0.019      17

VASP's OSZICAR for Rb5P3O10, on the final 4×4×2 k-mesh:
       N       E                     dE             d eps       ncg     rms          rms(c)
DAV:   1    -0.416148521610E+03   -0.41615E+03   -0.72724E+00  6400   0.134E+01    0.246E+01
DAV:   2    -0.416115737213E+03    0.32784E-01   -0.12499E+00  7024   0.519E+00    0.487E+00
DAV:   3    -0.416102649183E+03    0.13088E-01   -0.18211E-01  8608   0.189E+00    0.949E+00
DAV:   4    -0.416104545051E+03   -0.18959E-02   -0.21178E-02  7408   0.569E-01    0.978E+00
DAV:   5    -0.416105395858E+03   -0.85081E-03   -0.54402E-03  8768   0.383E-01    0.976E+00
DAV:   6    -0.416141155352E+03   -0.35759E-01   -0.15890E-01  7488   0.231E+00    0.247E+01
DAV:   7    -0.416123903914E+03    0.17251E-01   -0.80439E-01  7160   0.391E+00    0.276E+01
DAV:   8    -0.416079526640E+03    0.44377E-01   -0.18774E-01  7056   0.226E+00    0.327E+00
DAV:   9    -0.416082767984E+03   -0.32413E-02   -0.10978E-02  7144   0.466E-01    0.791E+00
DAV:  10    -0.416083031114E+03   -0.26313E-03   -0.14641E-03  6912   0.147E-01    0.720E+00
DAV:  11    -0.416080704591E+03    0.23265E-02   -0.98321E-03  7400   0.516E-01    0.140E+00
DAV:  12    -0.416080855139E+03   -0.15055E-03   -0.56062E-04  6480   0.988E-02    0.115E+00
DAV:  13    -0.416080771297E+03    0.83842E-04   -0.16812E-03  7376   0.238E-01    0.597E-01
DAV:  14    -0.416080807660E+03   -0.36363E-04   -0.45708E-04  7184   0.782E-02    0.729E-01
DAV:  15    -0.416080782654E+03    0.25006E-04   -0.92415E-05  6320   0.445E-02    0.310E-01
DAV:  16    -0.416080783869E+03   -0.12147E-05   -0.10095E-05  3864   0.169E-02
   1 F= -.41608078E+03 E0= -.41608078E+03  d E =-.211424E-24

KP3O8, as DFT relaxed it:
P-3; a 4.493, b 4.493, c 8.238, α 90.0, β 90.0, γ 120.0
K 1a 0.000 0.000 0.000
P 1b 0.000 0.000 0.500
P 2d 0.667 0.333 0.310
O 2d 0.333 0.667 0.869
O 6g 0.321 0.282 0.379
K has 6 O at 2.81 Å; P has 4 or 6 O at 1.47–1.69 Å.

The relaxation of KP3O8 on the coarser k-mesh, printed by the script:
step   energy/eV  volume/Å³  force/(eV/Å)  pressure/GPa  cycles
   1  -108.42207    150.419        0.0788        -1.813      11
   2  -108.44357    147.426        0.0786        -0.927      10
   3  -108.45254    144.648        0.0595         0.176      10
   4  -108.45302    144.295        0.0129        -0.015      11
   5  -108.45288     143.54        0.0221         0.027      11
   6  -108.45301    143.994        0.0015         0.012      11

VASP's OSZICAR for KP3O8, on the final 6×6×3 k-mesh:
       N       E                     dE             d eps       ncg     rms          rms(c)
DAV:   1    -0.108484209365E+03   -0.10848E+03   -0.27794E+00  3394   0.183E+01    0.230E+00
DAV:   2    -0.108455773239E+03    0.28436E-01   -0.25360E-01  3672   0.687E+00    0.144E+00
DAV:   3    -0.108453859855E+03    0.19134E-02   -0.68054E-02  4050   0.242E+00    0.733E-01
DAV:   4    -0.108453543130E+03    0.31672E-03   -0.14588E-02  3624   0.166E+00    0.298E-01
DAV:   5    -0.108452863355E+03    0.67978E-03   -0.25602E-03  3840   0.808E-01    0.857E-02
DAV:   6    -0.108452906893E+03   -0.43538E-04   -0.53795E-04  3744   0.167E-01    0.823E-02
DAV:   7    -0.108452899452E+03    0.74408E-05   -0.12544E-04  3976   0.106E-01    0.180E-02
DAV:   8    -0.108452895120E+03    0.43325E-05   -0.10235E-05  2776   0.478E-02    0.971E-03
DAV:   9    -0.108452895736E+03   -0.61635E-06   -0.88127E-06  2744   0.214E-02
   1 F= -.10845290E+03 E0= -.10845290E+03  d E =-.510667E-22

K5P3O10, as DFT relaxed it:
C2/c; a 10.492, b 5.890, c 19.231, α 90.0, β 96.5, γ 90.0
K 8f 0.897 0.768 0.424
K 8f 0.798 0.175 0.678
K 4c 0.750 0.250 0.500
P 8f 0.943 0.278 0.105
P 4e 0.000 0.408 0.250
O 8f 0.610 0.985 0.906
O 8f 0.554 0.272 0.809
O 8f 0.892 0.541 0.275
O 8f 0.580 0.251 0.588
O 8f 0.646 0.406 0.927
K has 6 or 7 O at 2.59–3.24 Å; P has 4 O at 1.50–1.68 Å.

The relaxation of K5P3O10 on the coarser k-mesh, printed by the script:
step   energy/eV  volume/Å³  force/(eV/Å)  pressure/GPa  cycles
   1  -339.63901    607.399        0.0986        -1.205      12
   2  -339.69348    595.331        0.1032        -0.462      11
   3  -339.71022    589.827        0.1078        -0.056      11
   4  -339.70985    588.592         0.065         0.188      11
   5  -339.71631    590.376        0.0247        -0.004      11

VASP's OSZICAR for K5P3O10, on the final 5×5×2 k-mesh:
       N       E                     dE             d eps       ncg     rms          rms(c)
DAV:   1    -0.339752316054E+03   -0.33975E+03   -0.67235E+00  7752   0.145E+01    0.285E+00
DAV:   2    -0.339726133304E+03    0.26183E-01   -0.62459E-01  9744   0.424E+00    0.276E+00
DAV:   3    -0.339723198585E+03    0.29347E-02   -0.54877E-02 10480   0.114E+00    0.245E+00
DAV:   4    -0.339717978811E+03    0.52198E-02   -0.14188E-02 10576   0.755E-01    0.695E-01
DAV:   5    -0.339717061840E+03    0.91697E-03   -0.12215E-02  9808   0.424E-01    0.390E-01
DAV:   6    -0.339716869779E+03    0.19206E-03   -0.19523E-03  9512   0.276E-01    0.173E-01
DAV:   7    -0.339716701104E+03    0.16867E-03   -0.55169E-04  8856   0.949E-02    0.676E-02
DAV:   8    -0.339716686727E+03    0.14378E-04   -0.14645E-04  8944   0.533E-02    0.574E-02
DAV:   9    -0.339716665817E+03    0.20910E-04   -0.14658E-05  5328   0.335E-02    0.402E-02
DAV:  10    -0.339716647933E+03    0.17884E-04   -0.65330E-05  7496   0.392E-02    0.117E-02
DAV:  11    -0.339716642260E+03    0.56724E-05   -0.18493E-05  5344   0.290E-02
   1 F= -.33971664E+03 E0= -.33971664E+03  d E =-.315788E-29

The lowest states of the two searches for KPO3, in the potential:
group    atoms  Å³/atom  meV/atom
P21/c       20    14.69       0.0
P21/c       20    14.70       0.0
P21         20    15.80       0.1
P21         20    15.80       0.1
P-1         20    15.81       0.2
P-1         20    15.80       0.2
Pc          60    15.83       2.1
P212121     20    14.70       3.5
P-1         60    15.90       3.9
P-1         60    15.90       3.9
P21/c       40    15.80       4.7
P21         20    15.82       5.3

The lowest of them:
P21/c; a 6.185, b 4.113, c 12.507, α 90.0, β 112.6, γ 90.0
K 4e 0.187 0.141 0.406
P 4e 0.646 0.487 0.324
O 4e 0.862 0.645 0.326
O 4e 0.642 0.325 0.429
O 4e 0.430 0.760 0.784
K has 7 O at 2.71–3.02 Å; P has 4 O at 1.48–1.61 Å.

The lowest states of the two searches for RbPO3, in the potential:
group    atoms  Å³/atom  meV/atom
P21/c       20    16.11       0.0
P21/c       20    16.11       0.0
P212121     20    16.09       1.8
P212121     20    16.09       1.8
P21/c       40    17.40       3.8
P21/c       40    17.40       3.8
P21         20    17.42       4.3
P21         20    17.42       4.3
P-1         20    17.42       4.4
P1          30    17.42       6.3
P212121     20    16.83       7.0
P21         20    17.34       7.1

The lowest of them:
P21/c; a 6.423, b 4.194, c 12.999, α 90.0, β 113.1, γ 90.0
Rb 4e 0.186 0.140 0.908
P 4e 0.640 0.006 0.321
O 4e 0.434 0.754 0.282
O 4e 0.850 0.854 0.324
O 4e 0.636 0.161 0.423
Rb has 7 O at 2.86–3.17 Å; P has 4 O at 1.48–1.61 Å.

The lowest states of the two searches for TlPO3, in the potential:
group    atoms  Å³/atom  meV/atom
P21/c       20    15.99       0.0
P21/c       20    15.98       0.0
P212121     20    15.97       0.1
P212121     20    16.68       6.9
Pna21       20    16.74       7.1
Pna21       20    16.74       7.1
P-1         20    15.88       7.1
P-1         20    15.88       7.1
P21/c       20    16.83       8.0
Pc          20    16.77       8.1
Pc          20    16.77       8.1
P21         60    16.61       8.1

The lowest of them:
P21/c; a 6.248, b 4.232, c 12.978, α 90.0, β 111.3, γ 90.0
Tl 4e 0.185 0.845 0.410
P 4e 0.642 0.505 0.318
O 4e 0.639 0.657 0.421
O 4e 0.855 0.357 0.315
O 4e 0.435 0.253 0.283
Tl has 7 O at 2.84–3.17 Å; P has 4 O at 1.48–1.61 Å.
